# A search for the first reaction for S4: Sr2HSN

Its self-consistent runs, the preliminary ones and those for corrections included. Energies and band edges depend on the cutoff and k-points, and different programs and functionals share no zero
| Program | Functional | Cutoff (eV) | Cell | Å³/atom | k-points | Energy (eV) | Pressure (GPa) | Largest force (eV/Å) |
| --- | --- | --- | --- | --- | --- | --- | --- | --- |
| VASP | r2scan+rvv10 (spin) | 500 | Sr1S1 | 27.654 | 10 | −32.35465 |  | 0.0000 |
| VASP | r2scan+rvv10 | 600 | Sr1S1 | 27.255 | 8 | −32.35205 | −0.009 | 0.0000 |
| VASP | r2scan+rvv10 | 600 | Sr1S1 | 27.255 | 20 | −32.35775 | −0.011 | 0.0000 |
| VASP | r2scan+rvv10 (spin) | 500 | Sr4H4N4 | 13.893 | 12 | −138.14850 |  | 0.1686 |
| VASP | r2scan+rvv10 | 600 | Sr4H4N4 | 13.649 | 10 | −138.18239 | −0.018 | 0.0148 |
| VASP | r2scan+rvv10 | 600 | Sr4H4N4 | 13.649 | 30 | −138.19137 | −0.021 | 0.0123 |
| VASP | r2scan+rvv10 (spin) | 500 | Sr1Ag12 | 19.459 | 8 | −245.12456 |  | 0.0632 |
| VASP | r2scan+rvv10 | 600 | Sr1Ag12 | 19.033 | 9 | −245.11703 | 0.065 | 0.0015 |
| VASP | r2scan+rvv10 (spin) | 500 | Sr1Ag12 | 19.033 | 17 | −245.16328 |  | 0.1002 |
| VASP | r2scan+rvv10 | 500 | Sr1Ag12 | 19.033 | 17 | −245.16328 |  | 0.0981 |
| VASP | r2scan+rvv10 | 600 | Sr1Ag12 | 19.033 | 29 | −245.37199 | 0.012 | 0.0830 |
| VASP | r2scan+rvv10 (spin) | 500 | Sr2N4 | 15.382 | 20 | −79.20417 |  | 0.1830 |
| VASP | r2scan+rvv10 | 600 | Sr2N4 | 15.012 | 30 | −79.19441 | −0.028 | 0.0132 |
| VASP | r2scan+rvv10 | 600 | Sr2N4 | 15.012 | 141 | −79.20358 | −0.113 | 0.0501 |
| VASP | r2scan+rvv10 (spin) | 500 | Sr2H8N4 | 11.722 | 8 | −111.57019 |  | 0.1142 |
| VASP | r2scan+rvv10 | 600 | Sr2H8N4 | 11.521 | 5 | −111.62005 | 0.017 | 0.0044 |
| VASP | r2scan+rvv10 | 600 | Sr2H8N4 | 11.521 | 20 | −111.62368 | −0.123 | 0.0063 |
| VASP | r2scan+rvv10 (spin) | 500 | Sr2Ag22 | 19.810 | 6 | −452.68016 |  | 0.0268 |
| VASP | r2scan+rvv10 | 600 | Sr2Ag22 | 19.387 | 6 | −453.15220 | 0.057 | 0.0021 |
| VASP | r2scan+rvv10 (spin) | 500 | Sr2Ag22 | 19.387 | 11 | −452.89028 |  | 0.0309 |
| VASP | r2scan+rvv10 | 500 | Sr2Ag22 | 19.387 | 11 | −452.89028 |  | 0.0315 |
| VASP | r2scan+rvv10 | 600 | Sr2Ag22 | 19.387 | 17 | −453.17555 | 0.072 | 0.0334 |
